# A search for the full decomposition for S473: Mn2Si3S9O

Its self-consistent runs, the preliminary ones and those for corrections included. Energies and band edges depend on the cutoff and k-points, and different programs and functionals share no zero
| Program | Functional | Cutoff (eV) | Cell | Å³/atom | k-points | Energy (eV) | Pressure (GPa) | Largest force (eV/Å) |
| --- | --- | --- | --- | --- | --- | --- | --- | --- |
| VASP | r2scan+rvv10 (spin) | 500 | Mn1S2 | 19.612 | 17 | −34.07931 |  | 0.0379 |
| VASP | r2scan+rvv10 (spin) | 600 | Mn1S2 | 18.336 | 17 | −34.11608 | −0.089 | 0.0013 |
| VASP | r2scan+rvv10 (spin) | 600 | Mn1S2 | 18.295 | 24 | −34.11690 | 0.001 | 0.0049 |
| VASP | r2scan+rvv10 (spin) | 600 | Mn1S2 | 18.295 | 69 | −34.12772 | −0.048 | 0.0079 |
| VASP | r2scan+rvv10 (spin) | 500 | Mn2S4 | 18.295 | 34 | −68.14458 |  | 0.1053 |
| VASP | r2scan+rvv10 (spin) | 500 | Mn1S2 | 18.295 | 29 | −34.11399 |  | 0.0067 |
| VASP | r2scan+rvv10 (spin) | 500 | Mn1S2 | 18.295 | 28 | −34.11139 |  | 0.0089 |
| VASP | r2scan+rvv10 (spin) | 500 | Mn2S4 | 18.295 | 16 | −68.22312 |  | 0.0241 |
| VASP | r2scan+rvv10 (spin) | 500 | Mn2S4 | 18.295 | 36 | −68.14166 |  | 0.1006 |
| VASP | r2scan+rvv10 (spin) | 500 | Mn4S8 | 18.295 | 8 | −136.44594 |  | 0.0183 |
| VASP | r2scan+rvv10 (spin) | 600 | Mn1S2 | 18.295 | 56 | −34.12761 | −0.040 | 0.0071 |
| VASP | r2scan+rvv10 (spin) | 500 | Mn1S2 | 19.612 | 54 | −34.09372 |  | 0.0431 |
| VASP | r2scan+rvv10 (spin) | 500 | Mn2S4 | 19.612 | 92 | −68.11306 |  | 0.1629 |
| VASP | r2scan+rvv10 (spin) | 500 | Mn1S2 | 19.612 | 69 | −34.09368 |  | 0.0434 |
| VASP | r2scan+rvv10 (spin) | 500 | Si3O6 | 12.652 | 13 | −88.07432 |  | 0.0494 |
| VASP | r2scan+rvv10 | 600 | Si3O6 | 12.206 | 7 | −88.09408 | −0.076 | 0.0245 |
| VASP | r2scan+rvv10 | 600 | Si3O6 | 12.206 | 27 | −88.09413 | −0.072 | 0.0242 |
| VASP | r2scan+rvv10 (spin) | 500 | Si4S8 | 24.853 | 9 | −106.35600 |  | 0.0833 |
| VASP | r2scan+rvv10 | 600 | Si4S8 | 22.900 | 6 | −106.43516 | 0.018 | 0.0068 |
| VASP | r2scan+rvv10 | 600 | Si4S8 | 22.822 | 7 | −106.44437 | 0.020 | 0.0027 |
| VASP | r2scan+rvv10 | 600 | Si4S8 | 22.822 | 28 | −106.44898 | 0.082 | 0.0064 |
| VASP | r2scan+rvv10 (spin) | 500 | Si2S4 | 27.699 | 11 | −53.10317 |  | 0.0246 |
| VASP | r2scan+rvv10 | 600 | Si2S4 | 24.279 | 8 | −53.18074 | 0.004 | 0.0025 |
| VASP | r2scan+rvv10 | 600 | Si2S4 | 24.246 | 8 | −53.18081 | 0.006 | 0.0011 |
| VASP | r2scan+rvv10 | 600 | Si2S4 | 24.246 | 30 | −53.17896 | 0.072 | 0.0045 |
| VASP | r2scan+rvv10 (spin) | 500 | Mn1S1 | 21.856 | 10 | −25.88252 |  | 0.0000 |
| VASP | r2scan+rvv10 (spin) | 600 | Mn1S1 | 22.296 | 10 | −25.89630 | −0.123 | 0.0000 |
| VASP | r2scan+rvv10 (spin) | 600 | Mn1S1 | 22.296 | 45 | −25.90011 | 0.049 | 0.0000 |
| VASP | r2scan+rvv10 (spin) | 500 | Mn2S2 | 22.296 | 20 | −52.12881 |  | 0.0000 |
| VASP | r2scan+rvv10 (spin) | 500 | Mn1S1 | 22.296 | 16 | −25.88930 |  | 0.0000 |
| VASP | r2scan+rvv10 (spin) | 500 | Mn2S2 | 22.296 | 16 | −52.04869 |  | 0.2120 |
| VASP | r2scan+rvv10 (spin) | 500 | Mn4S4 | 22.296 | 15 | −104.27613 |  | 0.0000 |
| VASP | r2scan+rvv10 (spin) | 500 | Mn1S1 | 22.296 | 19 | −25.89015 |  | 0.0000 |
| VASP | r2scan+rvv10 (spin) | 600 | Mn4S4 | 20.925 | 5 | −104.41391 | −0.000 | 0.0000 |
| VASP | r2scan+rvv10 (spin) | 600 | Mn2S2 | 20.926 | 9 | −52.20522 | 0.123 | 0.0000 |
| VASP | r2scan+rvv10 (spin) | 600 | Mn4S4 | 20.925 | 21 | −104.43274 | 0.297 | 0.0000 |
| VASP | r2scan+rvv10 (spin) | 600 | Mn2S2 | 20.926 | 39 | −52.20700 | 0.371 | 0.0000 |
| VASP | r2scan+rvv10 (spin) | 500 | Mn2S2 | 22.017 | 10 | −51.80028 |  | 0.0044 |
| VASP | r2scan+rvv10 (spin) | 600 | Mn2S2 | 22.258 | 10 | −51.82304 | 0.011 | 0.0006 |
| VASP | r2scan+rvv10 (spin) | 600 | Mn2S2 | 22.258 | 40 | −51.82717 | 0.125 | 0.0022 |
| VASP | r2scan+rvv10 (spin) | 500 | Mn2S2 | 22.258 | 21 | −52.02392 |  | 0.2327 |
| VASP | r2scan+rvv10 (spin) | 500 | Mn2S2 | 22.258 | 21 | −51.80621 |  | 0.0053 |
| VASP | r2scan+rvv10 (spin) | 500 | Mn4S4 | 22.258 | 24 | −104.11151 |  | 0.1933 |
| VASP | r2scan+rvv10 (spin) | 500 | Mn4S4 | 22.258 | 24 | −104.25335 |  | 0.0502 |
| VASP | r2scan+rvv10 (spin) | 500 | Mn4S4 | 22.258 | 14 | −103.86032 |  | 0.2614 |
| VASP | r2scan+rvv10 (spin) | 500 | Mn8S8 | 22.258 | 18 | −208.52028 |  | 0.0319 |
| VASP | r2scan+rvv10 (spin) | 500 | Mn2S2 | 22.258 | 27 | −51.80704 |  | 0.0060 |
| VASP | r2scan+rvv10 (spin) | 500 | Mn4S4 | 22.258 | 25 | −104.18575 |  | 0.1906 |
| VASP | r2scan+rvv10 (spin) | 600 | Mn8S8 | 21.082 | 6 | −208.77790 | 0.016 | 0.0022 |
| VASP | r2scan+rvv10 (spin) | 600 | Mn8S8 | 21.082 | 20 | −208.79399 | 0.198 | 0.0076 |
| VASP | r2scan+rvv10 (spin) | 500 | Si8S16 | 26.030 | 5 | −212.55219 |  | 0.1238 |
| VASP | r2scan+rvv10 | 600 | Si8S16 | 23.372 | 5 | −212.81555 | 0.029 | 0.0132 |
| VASP | r2scan+rvv10 | 600 | Si8S16 | 23.372 | 20 | −212.81941 | 0.081 | 0.0136 |
